# A shear to the peak of the stress for S5: BeCr2Pt2F12

Its self-consistent runs, the preliminary ones and those for corrections included. Energies and band edges depend on the cutoff and k-points, and different programs and functionals share no zero. A gap that is reported also takes in k-points off these meshes
| Program | Functional | Cutoff (eV) | Cell | Å³/atom | k-points | Energy (eV) | Band edges on its mesh (eV) | Pressure (GPa) | Largest force (eV/Å) |
| --- | --- | --- | --- | --- | --- | --- | --- | --- | --- |
| Our DFT code | r2scan+rvv10 (spin) | 500 | Be2Pt4Cr4F24 | 12.212 | 13 | −83288.09182 | 5.8582 7.8373 | −0.346 | 0.0496 |
| Our DFT code | r2scan+rvv10 (spin) | 500 | Be2Pt4Cr4F24 | 12.180 | 13 | −83288.09550 | 5.8970 7.8790 | 0.007 | 0.0055 |
| Our DFT code | r2scan+rvv10 (spin) | 500 | Be2Pt4Cr4F24 | 12.180 | 61 | −83288.09557 | 5.8971 7.8707 | 0.007 | 0.0055 |
| Our DFT code | r2scan+rvv10 (spin) | 500 | Be2Pt4Cr4F24 | 12.180 | 20 | −83288.08991 | 5.9011 7.8595 | 0.015 | 0.0009 |
| Our DFT code | r2scan+rvv10 (spin) | 500 | Be2Pt4Cr4F24 | 12.302 | 20 | −83288.06702 | 5.7504 7.6787 | −0.766 | 0.0009 |
| Our DFT code | r2scan+rvv10 (spin) | 500 | Be2Pt4Cr4F24 | 12.302 | 20 | −83288.07950 | 5.7657 7.7109 | −0.494 | 0.0021 |
| Our DFT code | r2scan+rvv10 (spin) | 500 | Be2Pt4Cr4F24 | 12.302 | 20 | −83288.07418 | 5.7640 7.6848 | −0.650 | 0.0024 |
| Our DFT code | r2scan+rvv10 (spin) | 500 | Be2Pt4Cr4F24 | 12.180 | 20 | −83288.08732 | 5.9041 7.8586 | 0.011 | 0.0005 |
| Our DFT code | r2scan+rvv10 (spin) | 500 | Be2Pt4Cr4F24 | 12.180 | 20 | −83288.08473 | 5.9086 7.8658 | 0.057 | 0.0008 |
| Our DFT code | r2scan+rvv10 (spin) | 500 | Be2Pt4Cr4F24 | 12.183 | 20 | −83288.09000 | 5.8982 7.8557 | −0.001 | 0.0004 |
| Our DFT code | r2scan+rvv10 (spin) | 500 | Be2Pt4Cr4F24 | 12.190 | 20 | −83288.00545 | 5.9226 7.8342 | −0.013 | 0.0012 |
| Our DFT code | r2scan+rvv10 (spin) | 500 | Be2Pt4Cr4F24 | 12.190 | 20 | −83288.00558 | 5.9249 7.8366 | 0.000 | 0.0006 |
| Our DFT code | r2scan+rvv10 (spin) | 500 | Be2Pt4Cr4F24 | 12.199 | 20 | −83287.73779 | 5.9829 7.7900 | 0.030 | 0.0015 |
| Our DFT code | r2scan+rvv10 (spin) | 500 | Be2Pt4Cr4F24 | 12.206 | 20 | −83287.73822 | 5.9737 7.7817 | −0.005 | 0.0023 |
| Our DFT code | r2scan+rvv10 (spin) | 500 | Be2Pt4Cr4F24 | 12.222 | 20 | −83287.29777 | 6.0379 7.7001 | −0.061 | 0.0019 |
| Our DFT code | r2scan+rvv10 (spin) | 500 | Be2Pt4Cr4F24 | 12.209 | 20 | −83287.29911 | 6.0535 7.7181 | 0.005 | 0.0008 |
| Our DFT code | r2scan+rvv10 (spin) | 500 | Be2Pt4Cr4F24 | 12.212 | 20 | −83286.68459 | 6.1398 7.6251 | −0.148 | 0.0070 |
| Our DFT code | r2scan+rvv10 (spin) | 500 | Be2Pt4Cr4F24 | 12.182 | 20 | −83286.68683 | 6.1774 7.6654 | 0.029 | 0.0061 |
| Our DFT code | r2scan+rvv10 (spin) | 500 | Be2Pt4Cr4F24 | 12.155 | 20 | −83285.88892 | 6.3288 7.5817 | −0.213 | 0.0015 |
| Our DFT code | r2scan+rvv10 (spin) | 500 | Be2Pt4Cr4F24 | 12.119 | 20 | −83285.89241 | 6.3738 7.6266 | −0.079 | 0.0096 |
| Our DFT code | r2scan+rvv10 (spin) | 500 | Be2Pt4Cr4F24 | 12.094 | 20 | −83285.89240 | 6.4028 7.6564 | −0.010 | 0.0102 |
| Our DFT code | r2scan+rvv10 (spin) | 500 | Be2Pt4Cr4F24 | 12.004 | 20 | −83284.89583 | 6.6708 7.6300 | −0.144 | 0.0019 |
| Our DFT code | r2scan+rvv10 (spin) | 500 | Be2Pt4Cr4F24 | 12.004 | 50 | −83284.89595 | 6.6711 7.6299 | −0.144 | 0.0017 |
| Our DFT code | r2scan+rvv10 (spin) | 500 | Be2Pt4Cr4F24 | 11.986 | 50 | −83284.89752 | 6.7036 7.6561 | 0.042 | 0.0040 |
| Our DFT code | r2scan+rvv10 (spin) | 500 | Be2Pt4Cr4F24 | 11.878 | 50 | −83283.67926 | 6.9725 7.6299 | 0.194 | 0.0075 |
| Our DFT code | r2scan+rvv10 (spin) | 500 | Be2Pt4Cr4F24 | 11.933 | 50 | −83283.67780 | 6.9085 7.5613 | −0.044 | 0.0066 |
| Our DFT code | r2scan+rvv10 (spin) | 500 | Be2Pt4Cr4F24 | 11.880 | 50 | −83286.73678 | 6.3565 8.2716 | 2.197 | 0.0042 |
| Our DFT code | r2scan+rvv10 (spin) | 500 | Be2Pt4Cr4F24 | 12.109 | 20 | −83287.24489 | 6.1180 8.0353 | 0.946 | 0.0041 |
| Our DFT code | r2scan+rvv10 (spin) | 500 | Be2Pt4Cr4F24 | 12.222 | 20 | −83287.38611 | 5.9991 7.8753 | 0.183 | 0.0097 |
| Our DFT code | r2scan+rvv10 (spin) | 500 | Be2Pt4Cr4F24 | 12.258 | 20 | −83287.38757 | 5.9590 7.8285 | 0.019 | 0.0118 |
| Our DFT code | r2scan+rvv10 (spin) | 500 | Be2Pt4Cr4F24 | 12.261 | 20 | −83287.38762 | 5.9550 7.8237 | −0.007 | 0.0124 |
| Our DFT code | r2scan+rvv10 (spin) | 500 | Be2Pt4Cr4F24 | 12.261 | 20 | −83287.38767 | 5.9556 7.8247 | 0.001 | 0.0134 |
| Our DFT code | r2scan+rvv10 (spin) | 500 | Be2Pt4Cr4F24 | 11.960 | 50 | −83284.31580 | 6.8071 7.6147 | −0.008 | 0.0080 |
| Our DFT code | r2scan+rvv10 (spin) | 500 | Be2Pt4Cr4F24 | 11.907 | 50 | −83286.86138 | 6.3002 8.2621 | 2.235 | 0.0063 |
| Our DFT code | r2scan+rvv10 (spin) | 500 | Be2Pt4Cr4F24 | 12.133 | 20 | −83287.31593 | 6.0651 8.0220 | 0.937 | 0.0057 |
| Our DFT code | r2scan+rvv10 (spin) | 500 | Be2Pt4Cr4F24 | 12.240 | 20 | −83287.43670 | 5.9440 7.8580 | 0.113 | 0.0069 |
| Our DFT code | r2scan+rvv10 (spin) | 500 | Be2Pt4Cr4F24 | 12.270 | 20 | −83287.43828 | 5.9125 7.8246 | 0.021 | 0.0100 |
| Our DFT code | r2scan+rvv10 (spin) | 500 | Be2Pt4Cr4F24 | 12.273 | 20 | −83287.43832 | 5.9082 7.8195 | −0.001 | 0.0123 |
| Our DFT code | r2scan+rvv10 (spin) | 500 | Be2Pt4Cr4F24 | 12.274 | 20 | −83287.43834 | 5.9079 7.8191 | −0.003 | 0.0108 |
| Our DFT code | r2scan+rvv10 (spin) | 500 | Be2Pt4Cr4F24 | 12.273 | 20 | −83287.43835 | 5.9085 7.8200 | 0.003 | 0.0104 |
| Our DFT code | r2scan+rvv10 (spin) | 500 | Be2Pt4Cr4F24 | 12.273 | 20 | −83287.43834 | 5.9083 7.8196 | 0.000 | 0.0107 |
| Our DFT code | r2scan+rvv10 (spin) | 500 | Be2Pt4Cr4F24 | 11.946 | 50 | −83284.00347 | 6.8585 7.5879 | −0.032 | 0.0085 |
| Our DFT code | r2scan+rvv10 (spin) | 500 | Be2Pt4Cr4F24 | 11.920 | 50 | −83286.91260 | 6.2739 8.2548 | 2.251 | 0.0117 |
| Our DFT code | r2scan+rvv10 (spin) | 500 | Be2Pt4Cr4F24 | 12.142 | 20 | −83287.33941 | 6.0411 8.0174 | 0.939 | 0.0087 |
| Our DFT code | r2scan+rvv10 (spin) | 500 | Be2Pt4Cr4F24 | 12.243 | 20 | −83287.45308 | 5.9235 7.8567 | 0.111 | 0.0076 |
| Our DFT code | r2scan+rvv10 (spin) | 500 | Be2Pt4Cr4F24 | 12.274 | 20 | −83287.45504 | 5.8914 7.8224 | 0.021 | 0.0123 |
| Our DFT code | r2scan+rvv10 (spin) | 500 | Be2Pt4Cr4F24 | 12.278 | 20 | −83287.45513 | 5.8875 7.8178 | 0.002 | 0.0138 |
| Our DFT code | r2scan+rvv10 (spin) | 500 | Be2Pt4Cr4F24 | 12.279 | 20 | −83287.45516 | 5.8867 7.8167 | −0.005 | 0.0126 |
| Our DFT code | r2scan+rvv10 (spin) | 500 | Be2Pt4Cr4F24 | 12.278 | 20 | −83287.45517 | 5.8877 7.8181 | 0.005 | 0.0118 |
| Our DFT code | r2scan+rvv10 (spin) | 500 | Be2Pt4Cr4F24 | 12.278 | 20 | −83287.45516 | 5.8869 7.8170 | −0.003 | 0.0121 |
